# Charges and bonding: Li4Fe2SnBr14, polymorph S27

The nominal charges in Li4Fe2SnBr14 are Li +1, Fe +3, Sn +4 and Br -1.

Charges and bonding of Li4Fe2SnBr14 in polymorph S27
Structure: S27 (P-1), 42 atoms
Spins: collinear, with opposed sublattices, the lowest order found in this cell; U − J: Fe 2.2 eV, as calculated in VASP for this composition, chosen within the range tried to match HSE06's moment
Method: Bader basins of the density in r²SCAN+U with rVV10, by critic2

Bader charges (e) and basin volumes (Å³), as each element's mean (± is the change with lighter settings and to HSE06, and at least 0.01)
Li: +0.91 ± 0.01, nominal charge +1, volume 3.8
Fe: +1.49 ± 0.01, nominal charge +3, volume 10.4
Sn: +1.78 ± 0.01, nominal charge +4, volume 14.5
Br: -0.60 ± 0.01, nominal charge -1, volume 35.1, sites from -0.62 to -0.58
Nominal charges are assumed with the formula, for every polymorph alike, and need not be this structure's oxidation states

Hirshfeld charges (e), as each element's mean
Li +0.08, Fe +0.36, Sn +0.45, Br -0.11

Least density on the line between neighbours (e/Å³), as a mean, with their mean distance
Sn–Br: 0.42 at 2.62 Å
Fe–Br: 0.37 at 2.57 Å
Li–Br: 0.07 at 2.70 Å

Range of the smooth density's electrostatic energy at the nuclei, among each element's sites (eV; not core levels: no exchange, correlation or one-centre terms)
Li 0.16, Fe 0.02, Sn 0.00, Br 0.39

Moments of 0.1 μB or more, in spheres (radii Fe 1.11 Å, Br 1.11 Å; the spin outside is missed, so projected moments can be larger)
Fe +4.03, +4.03, -4.03, -4.03; Br -0.13, +0.16, +0.13, -0.16, +0.13, -0.16, -0.15, +0.16, -0.16, +0.13, -0.13, -0.13, -0.13, +0.13, +0.15, +0.16

Wall time and hardware
r²SCAN+rVV10+U, self-consistent (for the charges), in VASP at 600 eV, 42 atoms of S27 (P-1), 12 k-points, 195 bands: 1872 s on 60 CPU cores (Intel(R) Xeon(R) Processor)
r²SCAN+rVV10+U, ELF of converged orbitals (for the charges), in VASP at 600 eV, 42 atoms of S27 (P-1), 12 k-points, 195 bands: 32 s on 60 CPU cores (Intel(R) Xeon(R) Processor)
Bader basins in critic2, 42 atoms of S27 (P-1), grid 120×240×240: 25.6 s with 16 CPU threads (Intel(R) Xeon(R) Processor)
Hirshfeld charges in critic2, 42 atoms of S27 (P-1), grid 120×240×240: 47.5 s with 16 CPU threads (Intel(R) Xeon(R) Processor)
